# A search for the first reaction for S1: Fe5Pd4O2F14

Its self-consistent runs, the preliminary ones and those for corrections included. Energies and band edges depend on the cutoff and k-points, and different programs and functionals share no zero. VASP's pressures are less well converged than its energies
| Program | Functional | Cutoff (eV) | Cell | Å³/atom | k-points | Energy (eV) | Pressure (GPa) | Largest force (eV/Å) |
| --- | --- | --- | --- | --- | --- | --- | --- | --- |
| VASP | r2scan+rvv10 (spin) | 500 | Fe2F6 | 12.283 | 13 | −67.98417 |  | 0.0476 |
| VASP | r2scan+rvv10 (spin) | 600 | Fe2F6 | 11.911 | 10 | −68.11829 | 0.034 | 0.0013 |
| VASP | r2scan+rvv10 | 500 | Fe2F6 | 11.911 | 13 | −63.11593 |  | 0.6662 |
| VASP | r2scan+rvv10 (spin) | 500 | Fe2F6 | 11.911 | 13 | −67.98976 |  | 0.0117 |
| VASP | r2scan+rvv10 (spin) | 500 | Fe2F6 | 11.911 | 13 | −68.33191 |  | 0.1172 |
| VASP | r2scan+rvv10 (spin) | 500 | Fe4F12 | 11.911 | 16 | −136.20739 |  | 0.1313 |
| VASP | r2scan+rvv10 (spin) | 500 | Fe4F12 | 11.911 | 8 | −136.34126 |  | 0.2055 |
| VASP | r2scan+rvv10 (spin) | 500 | Fe4F12 | 11.911 | 16 | −136.43493 |  | 0.1379 |
| VASP | r2scan+rvv10 (spin) | 600 | Fe2F6 | 11.903 | 10 | −68.47460 | 0.034 | 0.0002 |
| VASP | r2scan+rvv10 (spin) | 500 | Pd2O2 | 12.539 | 18 | −56.13627 |  | 0.0000 |
| VASP | r2scan+rvv10 | 600 | Pd2O2 | 12.369 | 24 | −56.15381 | 0.167 | 0.0000 |
| VASP | r2scan+rvv10 (spin) | 500 | Pd2O2 | 12.369 | 40 | −56.13822 |  | 0.0000 |
| VASP | r2scan+rvv10 | 500 | Pd2O2 | 12.369 | 40 | −56.13822 |  | 0.0000 |
| VASP | r2scan+rvv10 (spin) | 500 | Pd4O4 | 12.369 | 20 | −112.27782 |  | 0.0000 |
| VASP | r2scan+rvv10 | 600 | Pd2O2 | 12.369 | 216 | −56.14972 | 0.126 | 0.0000 |
| VASP | r2scan+rvv10 (spin) | 500 | Fe2O2F2 | 11.070 | 20 | −59.67474 |  | 0.0543 |
| VASP | r2scan+rvv10 (spin) | 600 | Fe2O2F2 | 11.113 | 20 | −59.81402 | −0.053 | 0.0079 |
| VASP | r2scan+rvv10 (spin) | 600 | Fe2O2F2 | 11.113 | 84 | −59.81420 | −0.039 | 0.0099 |
| VASP | r2scan+rvv10 | 500 | Fe2O2F2 | 11.113 | 35 | −56.59176 |  | 0.9421 |
| VASP | r2scan+rvv10 (spin) | 500 | Fe2O2F2 | 11.113 | 35 | −59.67862 |  | 0.0067 |
| VASP | r2scan+rvv10 (spin) | 500 | Fe2O2F2 | 11.113 | 35 | −60.29826 |  | 0.7061 |
| VASP | r2scan+rvv10 (spin) | 500 | Fe4O4F4 | 11.113 | 26 | −120.42319 |  | 0.6860 |
| VASP | r2scan+rvv10 (spin) | 500 | Fe4O4F4 | 11.113 | 22 | −120.48894 |  | 0.7746 |
| VASP | r2scan+rvv10 (spin) | 500 | Fe4O4F4 | 11.113 | 26 | −120.40115 |  | 0.7090 |
| VASP | r2scan+rvv10 (spin) | 500 | Fe4O4F4 | 11.113 | 22 | −119.51899 |  | 0.0749 |
| VASP | r2scan+rvv10 (spin) | 500 | Fe4O4F4 | 11.113 | 26 | −120.40411 |  | 0.7152 |
| VASP | r2scan+rvv10 (spin) | 500 | Fe4O4F4 | 11.113 | 24 | −120.39147 |  | 0.7727 |
| VASP | r2scan+rvv10 (spin) | 600 | Fe2O2F2 | 10.780 | 16 | −60.51371 | 0.125 | 0.0060 |
| VASP | r2scan+rvv10 (spin) | 600 | Fe4O4F4 | 10.821 | 10 | −120.92283 | 0.046 | 0.0096 |
| VASP | r2scan+rvv10 | 600 | O1C1 | 975.000 | 1 | −16.20031 | −0.001 | 0.0024 |
| VASP | r2scan+rvv10 (spin) | 500 | C4O8 | 17.268 | 4 | −101.83379 |  | 0.3835 |
| VASP | r2scan+rvv10 | 600 | C4O8 | 13.412 | 4 | −102.13508 | −0.073 | 0.0234 |
| VASP | r2scan+rvv10 | 600 | C4O8 | 13.446 | 4 | −102.13466 | −0.009 | 0.0006 |
| VASP | r2scan+rvv10 | 600 | C4O8 | 13.446 | 15 | −102.13500 | −0.185 | 0.0004 |
| VASP | r2scan+rvv10 (spin) | 500 | C4O4 | 26.502 | 4 | −65.10813 |  | 0.3641 |
| VASP | r2scan+rvv10 | 600 | C4O4 | 19.957 | 4 | −65.26090 | 0.041 | 0.0215 |
| VASP | r2scan+rvv10 | 600 | C4O4 | 20.167 | 4 | −65.26120 | −0.027 | 0.0075 |
| VASP | r2scan+rvv10 | 600 | C4O4 | 20.167 | 15 | −65.26178 | −0.118 | 0.0075 |
| VASP | r2scan+rvv10 (spin) | 500 | C4O4 | 26.256 | 10 | −65.06962 |  | 0.2853 |
| VASP | r2scan+rvv10 | 600 | C4O4 | 19.967 | 9 | −65.25488 | 0.006 | 0.0115 |
| VASP | r2scan+rvv10 | 600 | C4O4 | 20.206 | 8 | −65.25542 | −0.011 | 0.0070 |
| VASP | r2scan+rvv10 | 600 | C4O4 | 20.206 | 35 | −65.25552 | −0.116 | 0.0069 |
| VASP | r2scan+rvv10 (spin) | 500 | C8O8 | 23.107 | 6 | −130.26942 |  | 0.3185 |
| VASP | r2scan+rvv10 | 600 | C8O8 | 20.421 | 6 | −130.42925 | −0.036 | 0.0397 |
| VASP | r2scan+rvv10 | 600 | C8O8 | 20.581 | 6 | −130.43073 | −0.014 | 0.0137 |
| VASP | r2scan+rvv10 | 600 | C8O8 | 20.581 | 14 | −130.43087 | −0.123 | 0.0134 |
| VASP | r2scan+rvv10 (spin) | 500 | Fe2F6 | 13.007 | 13 | −67.94432 |  | 0.0403 |
| VASP | r2scan+rvv10 (spin) | 600 | Fe2F6 | 11.833 | 6 | −68.11519 | 0.335 | 0.0170 |
| VASP | r2scan+rvv10 | 500 | Fe2F6 | 11.833 | 13 | −63.15313 |  | 0.6642 |
| VASP | r2scan+rvv10 (spin) | 500 | Fe2F6 | 11.833 | 13 | −67.98854 |  | 0.0379 |
| VASP | r2scan+rvv10 (spin) | 500 | Fe2F6 | 11.833 | 13 | −68.33250 |  | 0.1039 |
| VASP | r2scan+rvv10 (spin) | 500 | Fe4F12 | 11.833 | 16 | −136.20211 |  | 0.1257 |
| VASP | r2scan+rvv10 (spin) | 500 | Fe4F12 | 11.833 | 8 | −136.34393 |  | 0.2135 |
| VASP | r2scan+rvv10 (spin) | 500 | Fe4F12 | 11.833 | 16 | −136.43116 |  | 0.1335 |
| VASP | r2scan+rvv10 (spin) | 600 | Fe2F6 | 11.918 | 10 | −68.47501 | 0.010 | 0.0039 |
| VASP | r2scan+rvv10 (spin) | 500 | Fe4O6 | 10.229 | 13 | −111.10627 |  | 0.0813 |
| VASP | r2scan+rvv10 (spin) | 600 | Fe4O6 | 10.246 | 13 | −111.38241 | 0.034 | 0.0098 |
| VASP | r2scan+rvv10 (spin) | 600 | Fe4O6 | 10.246 | 32 | −111.38109 | 0.055 | 0.0086 |
| VASP | r2scan+rvv10 | 500 | Fe4O6 | 10.246 | 16 | −105.29723 |  | 0.7244 |
| VASP | r2scan+rvv10 (spin) | 500 | Fe4O6 | 10.246 | 16 | −111.11388 |  | 0.0334 |
| VASP | r2scan+rvv10 (spin) | 500 | Fe4O6 | 10.246 | 16 | −112.62923 |  | 0.1549 |
| VASP | r2scan+rvv10 (spin) | 500 | Fe4O6 | 10.246 | 16 | −112.04611 |  | 0.2179 |
| VASP | r2scan+rvv10 (spin) | 500 | Fe4O6 | 10.246 | 16 | −111.85858 |  | 0.4332 |
| VASP | r2scan+rvv10 (spin) | 500 | Fe8O12 | 10.246 | 20 | −223.94568 |  | 0.2150 |
| VASP | r2scan+rvv10 (spin) | 500 | Fe8O12 | 10.246 | 20 | −224.32247 |  | 0.3780 |
| VASP | r2scan+rvv10 (spin) | 600 | Fe4O6 | 9.866 | 6 | −113.00786 | 0.121 | 0.0029 |
| VASP | r2scan+rvv10 | 600 | C1O2 | 650.000 | 1 | −25.19194 | −0.000 | 0.0065 |
| VASP | r2scan+rvv10 | 600 | C1O2 | 650.000 | 1 | −25.19194 | −0.000 | 0.0066 |
